# Phonons of Ag in DFT: Na2Li3In2Cu3Ag2Sn4S2O12

Calculated with VASP (r²SCAN+rVV10) and phonopy.

## The displacements

| Run | Atom | Displacement (Å) | Energy above the undisplaced cell (meV) | Restoring force over displacement (eV/Å²) | Electronic steps |
| --- | --- | --- | --- | --- | --- |
| 1 | Ag 1 | 0.0000 0.0141 0.0141 | 1.07 | 5.448 | 11 |
| 2 | Ag 1 | 0.0000 −0.0141 −0.0141 | 1.09 | 5.429 | 11 |

## The run that the report quotes

```
DAV:   5    -0.506518916861E+03    0.71790E-04   -0.92068E-04 15246   0.252E-01    0.504E-02
DAV:   6    -0.506518995704E+03   -0.78843E-04   -0.14455E-04 16720   0.673E-02    0.209E-02
DAV:   7    -0.506518994633E+03    0.10714E-05   -0.10613E-05 13422   0.207E-02    0.638E-03
DAV:   8    -0.506518987797E+03    0.68365E-05   -0.18038E-06  6352   0.123E-02    0.143E-03
DAV:   9    -0.506518985606E+03    0.21907E-05   -0.56694E-07  5682   0.570E-03    0.867E-04
DAV:  10    -0.506518986661E+03   -0.10551E-05   -0.45410E-07  5682   0.460E-03    0.606E-04
DAV:  11    -0.506518987461E+03   -0.79961E-06   -0.24696E-07  5642   0.403E-03
   1 F= -.50651899E+03 E0= -.50649534E+03  d E =-.472980E-01
```

```
  FREE ENERGIE OF THE ION-ELECTRON SYSTEM (eV)
  ---------------------------------------------------
  free  energy   TOTEN  =      -506.51898746 eV

  energy  without entropy=     -506.47168945  energy(sigma->0) =     -506.49533845
 POSITION                                       TOTAL-FORCE (eV/Angst)
 -----------------------------------------------------------------------------------
      2.03822      2.05236      2.05236        -0.000000     -0.077048     -0.077048
      2.03822      4.07644      4.07644        -0.000000      0.022464      0.022464
      2.03822      6.11466      6.11466        -0.000000      0.020623      0.020623
      4.07644      2.03822      4.07644         0.011998     -0.001793      0.010009
      4.07644      4.07644      6.11466         0.000265      0.000328      0.000814
      4.07644      6.11466      8.15288        -0.011431      0.009611     -0.001098
      6.11466      2.03822      6.11466         0.011431     -0.001098      0.009611
      6.11466      4.07644      8.15288        -0.011998      0.010009     -0.001793
      6.11466      6.11466     10.19110        -0.000265      0.000814      0.000328
      4.07644      4.07644      2.03822         0.011998      0.010009     -0.001793
      4.07644      6.11466      4.07644         0.000265      0.000814      0.000328
      4.07644      8.15288      6.11466        -0.011431     -0.001098      0.009611
      6.11466      4.07644      4.07644         0.000639      0.000602      0.000602
      6.11466      6.11466      6.11466         0.000481      0.000504      0.000504
      6.11466      8.15288      8.15288         0.000282     -0.000567     -0.000567
      8.15288      4.07644      6.11466        -0.000000     -0.001620     -0.002280
      8.15288      6.11466      8.15288        -0.000000      0.001363     -0.001057
      8.15288      8.15288     10.19110        -0.000000      0.000024      0.000711
      6.11466      6.11466      2.03822         0.011431      0.009611     -0.001098
      6.11466      8.15288      4.07644        -0.011998     -0.001793      0.010009
      6.11466     10.19110      6.11466        -0.000265      0.000328      0.000814
      8.15288      6.11466      4.07644        -0.000000     -0.002280     -0.001620
      8.15288      8.15288      6.11466        -0.000000     -0.001057      0.001363
      8.15288     10.19110      8.15288        -0.000000      0.000711      0.000024
     10.19110      6.11466      6.11466        -0.000481      0.000504      0.000504
     10.19110      8.15288      8.15288        -0.000282     -0.000567     -0.000567
     10.19110     10.19110     10.19110        -0.000639      0.000602      0.000602
 -----------------------------------------------------------------------------------
    total drift:                                0.000079     -0.000452     -0.000452
```

## Frequencies at the wave vectors that the supercell holds, in THz

(−0.333, −0.333, −0.333): 1.95 1.95 4.61

(0.333, −0.333, −0.333): 2.80 4.25 4.37

(0.000, 0.333, 0.333): 2.96 2.96 4.56
